# A shear to the peak of the stress for S2: Zr5Po4F12

Its self-consistent runs. A gap that is reported also takes in k-points off these meshes. More runs aren't shown, and the results use them
| Program | Functional | Cutoff (eV) | Cell | Å³/atom | k-points | Energy (eV) | Band edges on its mesh (eV) | Pressure (GPa) | Largest force (eV/Å) |
| --- | --- | --- | --- | --- | --- | --- | --- | --- | --- |
| Our DFT code | r2scan+rvv10 | 500 | Zr10Po8F24 | 19.915 | 22 | −196633.38512 | 8.4625 9.0914 | −0.678 | 0.0015 |
| Our DFT code | r2scan+rvv10 | 500 | Zr10Po8F24 | 19.915 | 22 | −196633.40999 | 8.5402 9.0605 | −0.343 | 0.0025 |
| Our DFT code | r2scan+rvv10 | 500 | Zr10Po8F24 | 19.915 | 22 | −196633.40407 | 8.5618 9.0601 | −0.453 | 0.0014 |
| Our DFT code | r2scan+rvv10 | 500 | Zr10Po8F24 | 19.761 | 22 | −196632.86609 | 8.7698 9.2227 | 0.136 | 0.0016 |
| Our DFT code | r2scan+rvv10 | 500 | Zr10Po8F24 | 19.807 | 22 | −196632.86992 | 8.7301 9.1917 | 0.009 | 0.0009 |
| Our DFT code | r2scan+rvv10 | 500 | Zr10Po8F24 | 19.810 | 22 | −196632.87033 | 8.7258 9.1899 | −0.003 | 0.0014 |
| Our DFT code | r2scan+rvv10 | 500 | Zr10Po8F24 | 19.886 | 22 | −196632.79383 | 8.7589 9.1555 |  | 0.2012 |
| Our DFT code | r2scan+rvv10 | 500 | Zr10Po8F24 | 19.886 | 22 | −196632.82682 |  | 0.051 | 0.0016 |
| Our DFT code | r2scan+rvv10 | 500 | Zr10Po8F24 | 19.826 | 22 | −196632.92359 |  | −0.085 | 0.0023 |
| Our DFT code | r2scan+rvv10 | 500 | Zr10Po8F24 | 19.772 | 22 | −196633.10872 | 8.7046 9.1967 | −0.021 | 0.0017 |
| Our DFT code | r2scan+rvv10 | 500 | Zr10Po8F24 | 19.764 | 22 | −196633.10886 | 8.7112 9.2019 | −0.001 | 0.0016 |
| Our DFT code | r2scan+rvv10 | 500 | Zr10Po8F24 | 19.848 | 22 | −196632.59136 | 8.7475 9.1771 | 0.041 | 0.0008 |
| Our DFT code | r2scan+rvv10 | 500 | Zr10Po8F24 | 19.864 | 22 | −196632.59773 | 8.7301 9.1637 | 0.004 | 0.0018 |
| Our DFT code | r2scan+rvv10 | 500 | Zr10Po8F24 | 19.869 | 22 | −196632.59932 | 8.7217 9.1597 | −0.005 | 0.0009 |
| Our DFT code | r2scan+rvv10 | 500 | Zr10Po8F24 | 19.840 | 22 | −196632.73673 | 8.7224 9.1730 | −0.001 | 0.0017 |
| Our DFT code | r2scan+rvv10 | 500 | Zr10Po8F24 | 19.840 | 22 | −196632.73647 | 8.7228 9.1720 | −0.002 | 0.0020 |
| Our DFT code | r2scan+rvv10 | 500 | Zr10Po8F24 | 19.898 | 22 | −196632.46079 | 8.7250 9.1571 | −0.036 | 0.0018 |
| Our DFT code | r2scan+rvv10 | 500 | Zr10Po8F24 | 19.880 | 22 | −196632.46003 | 8.7376 9.1683 | 0.001 | 0.0020 |
